# More states and competing phases in DFT: Y2Si3Se3F30

DFT here is VASP in r²SCAN+rVV10.

S13, as DFT relaxed it:
P1; a 6.188, b 7.655, c 12.196, α 99.8, β 96.2, γ 100.9
Y 0.040 0.154 0.437
Y 0.596 0.764 0.349
Si 0.477 0.232 0.314
Si 0.156 0.694 0.483
Si 0.837 0.473 0.090
Se 0.953 0.214 0.748
Se 0.422 0.884 0.058
Se 0.732 0.666 0.681
F 0.606 0.413 0.014
F 0.395 0.697 0.957
F 0.492 0.599 0.731
F 0.757 0.424 0.662
F 0.518 0.204 0.181
F 0.498 0.457 0.325
F 0.878 0.666 0.441
F 0.127 0.234 0.622
F 0.987 0.621 0.040
F 0.439 0.717 0.515
F 0.127 0.416 0.807
F 0.956 0.314 0.101
F 0.753 0.264 0.358
F 0.207 0.678 0.347
F 0.133 0.089 0.791
F 0.418 0.014 0.955
F 0.121 0.719 0.616
F 0.752 0.995 0.490
F 0.901 0.697 0.805
F 0.427 0.249 0.450
F 0.704 0.933 0.076
F 0.703 0.898 0.725
F 0.809 0.566 0.211
F 0.464 0.713 0.163
F 0.881 0.925 0.300
F 0.841 0.223 0.875
F 0.191 0.922 0.490
F 0.124 0.467 0.470
F 0.198 0.198 0.278
F 0.448 0.002 0.307
Y has 8 F at 2.16–2.39 Å; Si has 4 or 6 F at 1.55–1.72 Å; Se has 4 F at 1.69–2.01 Å.

The relaxation of S13 on the coarser k-mesh, printed by the script:
step   energy/eV  volume/Å³  force/(eV/Å)  pressure/GPa  cycles
   1  -306.96004      568.8        1.1944         1.941      12
   2  -306.96029    557.492        1.2142          2.38      12
   3  -307.08755    561.643        0.1792         0.028      11
   4  -307.09287    561.605        0.1246         -0.14      11
   5  -307.09847    560.716        0.0858          -0.1       9
   6  -307.09681    556.939        0.0829         0.143      11
   7  -307.10184    557.538         0.047         0.051      11
   8  -307.09949    556.778        0.1655        -0.007      10
   9  -307.10533     557.31        0.0447        -0.072       9
  10  -307.10651    553.116        0.1457         -0.02      10
  11  -307.11093    554.919         0.054         -0.01      11
  12  -307.11238     554.96        0.0809        -0.117      10
  13  -307.11347    553.584        0.0705        -0.054      10
  14  -307.11441    553.131        0.0222        -0.012      11

VASP's OSZICAR for S13, on the final 4×3×2 k-mesh:
       N       E                     dE             d eps       ncg     rms          rms(c)
DAV:   1    -0.307244814951E+03   -0.30724E+03   -0.57138E+00  7140   0.170E+01    0.427E+00
DAV:   2    -0.307128340507E+03    0.11647E+00   -0.75620E-01  7545   0.600E+00    0.313E+00
DAV:   3    -0.307119050747E+03    0.92898E-02   -0.88128E-02  7590   0.147E+00    0.154E+00
DAV:   4    -0.307116849946E+03    0.22008E-02   -0.16391E-02  7770   0.959E-01    0.523E-01
DAV:   5    -0.307114518981E+03    0.23310E-02   -0.36368E-03  8010   0.523E-01    0.152E-01
DAV:   6    -0.307114325661E+03    0.19332E-03   -0.20631E-03  7710   0.254E-01    0.112E-01
DAV:   7    -0.307114024662E+03    0.30100E-03   -0.37274E-04  8250   0.205E-01    0.351E-02
DAV:   8    -0.307114023532E+03    0.11301E-05   -0.38192E-04  7665   0.111E-01    0.319E-02
DAV:   9    -0.307113995177E+03    0.28355E-04   -0.27272E-05  5340   0.680E-02    0.214E-02
DAV:  10    -0.307114000158E+03   -0.49802E-05   -0.66441E-05  6570   0.550E-02
   1 F= -.30711400E+03 E0= -.30711400E+03  d E =-.175182E-19

S15, as DFT relaxed it:
P1; a 6.054, b 7.604, c 12.249, α 74.5, β 80.1, γ 81.1
Y 0.466 0.038 0.442
Y 0.075 0.443 0.351
Si 0.567 0.502 0.487
Si 0.976 0.987 0.301
Si 0.011 0.560 0.730
Se 0.959 0.881 0.017
Se 0.544 0.460 0.109
Se 0.461 0.114 0.739
F 0.810 0.682 0.110
F 0.706 0.013 0.273
F 0.391 0.308 0.085
F 0.684 0.527 0.347
F 0.074 0.712 0.619
F 0.307 0.529 0.448
F 0.712 0.008 0.046
F 0.836 0.481 0.515
F 0.043 0.364 0.706
F 0.884 0.822 0.904
F 0.076 0.009 0.165
F 0.757 0.605 0.776
F 0.453 0.957 0.630
F 0.989 0.756 0.325
F 0.164 0.556 0.822
F 0.449 0.909 0.837
F 0.484 0.623 0.989
F 0.146 0.194 0.486
F 0.783 0.369 0.032
F 0.503 0.215 0.844
F 0.236 0.959 0.340
F 0.591 0.270 0.497
F 0.542 0.730 0.474
F 0.963 0.224 0.282
F 0.410 0.289 0.305
F 0.858 0.974 0.439
F 0.236 0.574 0.175
F 0.049 0.084 0.917
F 0.469 0.460 0.625
F 0.744 0.086 0.699
Y has 8 F at 2.18–2.36 Å; Si has 4 or 6 F at 1.56–1.74 Å; Se has 3 or 4 F at 1.69–2.02 Å.

The relaxation of S15 on the coarser k-mesh, printed by the script:
step   energy/eV  volume/Å³  force/(eV/Å)  pressure/GPa  cycles
   1  -306.98796    553.118        1.1973          1.96      11
   2  -306.99512    542.123        1.2252          2.42      12
   3  -307.12496    543.182        0.1585         0.075      10
   4  -307.12646    542.263        0.1538        -0.169      10
   5  -307.13484    541.592        0.0781         -0.11      11
   6  -307.13947    540.206        0.0595        -0.043      11
   7   -307.1431    538.601        0.0547        -0.026      11
   8  -307.14662    538.005        0.1204        -0.155      10
   9  -307.14903    536.808        0.0565        -0.101      11
  10  -307.15168     534.14        0.0686        -0.059      11
  11  -307.15347    533.509        0.0696         -0.02       9
  12  -307.15403    531.258        0.0622        -0.019      10
  13  -307.15535    532.639        0.0746        -0.054       9
  14  -307.15588    531.958        0.0415         0.026      11
  15  -307.15694    531.807        0.0231        -0.046       9

VASP's OSZICAR for S15, on the final 4×3×2 k-mesh:
       N       E                     dE             d eps       ncg     rms          rms(c)
DAV:   1    -0.307285962440E+03   -0.30729E+03   -0.57100E+00  7140   0.168E+01    0.426E+00
DAV:   2    -0.307172272951E+03    0.11369E+00   -0.69351E-01  7560   0.562E+00    0.308E+00
DAV:   3    -0.307163397202E+03    0.88757E-02   -0.87758E-02  7605   0.144E+00    0.148E+00
DAV:   4    -0.307161519059E+03    0.18781E-02   -0.16302E-02  7785   0.993E-01    0.511E-01
DAV:   5    -0.307159427542E+03    0.20915E-02   -0.37636E-03  7980   0.485E-01    0.148E-01
DAV:   6    -0.307159258896E+03    0.16865E-03   -0.18775E-03  7620   0.239E-01    0.107E-01
DAV:   7    -0.307159017270E+03    0.24163E-03   -0.32003E-04  8880   0.200E-01    0.289E-02
DAV:   8    -0.307158995926E+03    0.21345E-04   -0.31746E-04  7785   0.103E-01    0.299E-02
DAV:   9    -0.307158963168E+03    0.32757E-04   -0.31241E-05  5430   0.612E-02    0.188E-02
DAV:  10    -0.307158960713E+03    0.24554E-05   -0.47837E-05  6015   0.474E-02
   1 F= -.30715896E+03 E0= -.30715896E+03  d E =-.119539E-24

S16, as DFT relaxed it:
P1; a 6.170, b 7.682, c 11.750, α 84.7, β 87.5, γ 80.4
Y 0.387 0.872 0.085
Y 0.776 0.489 0.189
Si 0.261 0.398 0.059
Si 0.899 0.965 0.220
Si 0.434 0.283 0.451
Se 0.883 0.674 0.476
Se 0.963 0.794 0.865
Se 0.407 0.157 0.808
F 0.634 0.987 0.180
F 0.233 0.901 0.907
F 0.824 0.962 0.357
F 0.488 0.996 0.717
F 0.905 0.823 0.576
F 0.343 0.400 0.922
F 0.266 0.291 0.694
F 0.523 0.375 0.099
F 0.887 0.510 0.583
F 0.606 0.731 0.479
F 0.525 0.296 0.324
F 0.279 0.175 0.068
F 0.918 0.737 0.230
F 0.629 0.224 0.533
F 0.311 0.473 0.474
F 0.937 0.974 0.768
F 0.239 0.624 0.048
F 0.155 0.670 0.785
F 0.993 0.422 0.022
F 0.165 0.408 0.196
F 0.825 0.481 0.378
F 0.761 0.707 0.803
F 0.269 0.149 0.463
F 0.880 0.187 0.208
F 0.479 0.666 0.230
F 0.687 0.691 0.043
F 0.628 0.258 0.776
F 0.599 0.007 0.927
F 0.169 0.941 0.250
F 0.985 0.954 0.081
Y has 8 or 9 F at 2.15–2.47 Å; Si has 4 or 6 F at 1.55–1.73 Å; Se has 3 or 4 F at 1.69–2.03 Å.

The relaxation of S16 on the coarser k-mesh, printed by the script:
step   energy/eV  volume/Å³  force/(eV/Å)  pressure/GPa  cycles
   1  -307.07859    561.258        1.1911         1.983      14
   2  -307.08756    550.097        1.2026         2.407      14
   3  -307.20569    551.713        0.2652         0.028      13
   4  -307.20589     549.79        0.1588        -0.201      13
   5  -307.21491    548.987        0.1355         0.022      10
   6  -307.20367    548.371        0.3562        -0.078      10
   7  -307.22238    548.085         0.103         -0.03      10
   8  -307.22462    547.979        0.0937         0.042      11
   9  -307.22779    548.126        0.0475        -0.006      11
  10  -307.22876     547.57        0.0709        -0.069       9
  11   -307.2293     546.06        0.0481        -0.004       9
  12  -307.22979    545.172        0.0959         0.069      10
  13  -307.23059    546.971        0.0618        -0.046       9
  14  -307.23104    546.564        0.0215         0.047      11

VASP's OSZICAR for S16, on the final 4×3×2 k-mesh:
       N       E                     dE             d eps       ncg     rms          rms(c)
DAV:   1    -0.307367517616E+03   -0.30737E+03   -0.57282E+00  7140   0.169E+01    0.426E+00
DAV:   2    -0.307245782475E+03    0.12174E+00   -0.74261E-01  7545   0.593E+00    0.314E+00
DAV:   3    -0.307236384026E+03    0.93984E-02   -0.90677E-02  7485   0.146E+00    0.154E+00
DAV:   4    -0.307234234447E+03    0.21496E-02   -0.17312E-02  7770   0.990E-01    0.534E-01
DAV:   5    -0.307231790426E+03    0.24440E-02   -0.41167E-03  7980   0.520E-01    0.162E-01
DAV:   6    -0.307231663357E+03    0.12707E-03   -0.21853E-03  7680   0.258E-01    0.117E-01
DAV:   7    -0.307231420880E+03    0.24248E-03   -0.31896E-04  8325   0.199E-01    0.314E-02
DAV:   8    -0.307231408823E+03    0.12056E-04   -0.34326E-04  7665   0.105E-01    0.311E-02
DAV:   9    -0.307231386664E+03    0.22159E-04   -0.28603E-05  4920   0.561E-02    0.199E-02
DAV:  10    -0.307231392210E+03   -0.55455E-05   -0.47467E-05  5355   0.516E-02
   1 F= -.30723139E+03 E0= -.30723139E+03  d E =-.143415E-44

S17, as DFT relaxed it:
P1; a 6.116, b 7.633, c 11.888, α 94.1, β 91.6, γ 99.7
Y 0.583 0.878 0.922
Y 0.172 0.488 0.819
Si 0.706 0.404 0.958
Si 0.046 0.965 0.784
Si 0.502 0.284 0.564
Se 0.051 0.678 0.533
Se 0.137 0.819 0.130
Se 0.688 0.153 0.215
F 0.318 0.987 0.822
F 0.777 0.962 0.106
F 0.101 0.969 0.648
F 0.730 0.011 0.315
F 0.037 0.830 0.432
F 0.645 0.385 0.092
F 0.957 0.251 0.212
F 0.435 0.381 0.918
F 0.053 0.515 0.428
F 0.330 0.737 0.545
F 0.418 0.298 0.688
F 0.687 0.180 0.936
F 0.026 0.737 0.772
F 0.303 0.217 0.479
F 0.619 0.476 0.539
F 0.177 0.981 0.239
F 0.723 0.631 0.978
F 0.967 0.675 0.211
F 0.981 0.424 0.989
F 0.781 0.428 0.822
F 0.103 0.479 0.632
F 0.359 0.731 0.176
F 0.673 0.154 0.558
F 0.064 0.189 0.798
F 0.471 0.666 0.783
F 0.275 0.691 0.961
F 0.645 0.312 0.323
F 0.369 0.994 0.059
F 0.769 0.943 0.755
F 0.978 0.949 0.920
Y has 8 or 9 F at 2.16–2.44 Å; Si has 4 or 6 F at 1.56–1.72 Å; Se has 3 or 4 F at 1.69–2.02 Å.

The relaxation of S17 on the coarser k-mesh, printed by the script:
step   energy/eV  volume/Å³  force/(eV/Å)  pressure/GPa  cycles
   1  -307.11748     556.53         1.196         2.002      13
   2  -307.12484    545.465        1.2003         2.457      14
   3  -307.24082    546.764         0.339         0.011      14
   4   -307.2506    547.346         0.154        -0.352      10
   5  -307.25705    545.557        0.0822        -0.063       9
   6  -307.25764    542.666         0.112         0.241      10
   7  -307.26331    543.255        0.0424         0.066      12
   8  -307.26212    545.961        0.0838        -0.117      14
   9  -307.26427    545.217        0.0224        -0.047      10

VASP's OSZICAR for S17, on the final 4×3×2 k-mesh:
       N       E                     dE             d eps       ncg     rms          rms(c)
DAV:   1    -0.307397742935E+03   -0.30740E+03   -0.57474E+00  7140   0.168E+01    0.426E+00
DAV:   2    -0.307278300615E+03    0.11944E+00   -0.72373E-01  7515   0.582E+00    0.311E+00
DAV:   3    -0.307268697604E+03    0.96030E-02   -0.91086E-02  7560   0.146E+00    0.150E+00
DAV:   4    -0.307266682821E+03    0.20148E-02   -0.17407E-02  7770   0.990E-01    0.527E-01
DAV:   5    -0.307264377650E+03    0.23052E-02   -0.40650E-03  7995   0.508E-01    0.160E-01
DAV:   6    -0.307264303165E+03    0.74485E-04   -0.21046E-03  7800   0.252E-01    0.118E-01
DAV:   7    -0.307264105965E+03    0.19720E-03   -0.29888E-04  8160   0.179E-01    0.300E-02
DAV:   8    -0.307264107244E+03   -0.12795E-05   -0.27749E-04  7515   0.937E-02    0.297E-02
DAV:   9    -0.307264106856E+03    0.38866E-06   -0.23362E-05  4260   0.474E-02
   1 F= -.30726411E+03 E0= -.30726411E+03  d E =-.252772E-40

S19, as DFT relaxed it:
P1; a 6.128, b 7.641, c 12.006, α 97.4, β 94.0, γ 100.1
Y 0.460 0.161 0.902
Y 0.845 0.515 0.798
Si 0.348 0.648 0.935
Si 0.960 0.026 0.763
Si 0.468 0.644 0.537
Se 0.894 0.230 0.512
Se 0.963 0.293 0.109
Se 0.418 0.979 0.193
F 0.697 0.016 0.801
F 0.321 0.145 0.084
F 0.869 0.976 0.627
F 0.390 0.149 0.295
F 0.869 0.043 0.409
F 0.335 0.427 0.955
F 0.237 0.576 0.799
F 0.608 0.658 0.896
F 0.863 0.358 0.409
F 0.619 0.179 0.528
F 0.564 0.651 0.663
F 0.360 0.864 0.914
F 0.977 0.250 0.752
F 0.659 0.669 0.459
F 0.319 0.453 0.500
F 0.956 0.165 0.216
F 0.445 0.714 0.070
F 0.152 0.464 0.194
F 0.776 0.364 0.941
F 0.081 0.637 0.967
F 0.878 0.461 0.612
F 0.753 0.393 0.157
F 0.322 0.791 0.532
F 0.944 0.806 0.776
F 0.538 0.324 0.762
F 0.715 0.094 0.038
F 0.146 0.882 0.174
F 0.460 0.846 0.296
F 0.228 0.039 0.735
F 0.064 0.088 0.900
Y has 8 or 9 F at 2.15–2.41 Å; Si has 4 or 6 F at 1.55–1.72 Å; Se has 3 or 4 F at 1.69–2.02 Å.

The relaxation of S19 on the coarser k-mesh, printed by the script:
step   energy/eV  volume/Å³  force/(eV/Å)  pressure/GPa  cycles
   1  -307.09294    554.646        1.1758         2.005      11
   2    -307.096    543.619         1.201         2.475      14
   3   -307.2155    547.921        0.2463        -0.042      13
   4  -307.21855    546.905        0.2099        -0.363      11
   5  -307.23145    546.766        0.0698        -0.013      11
   6  -307.23122    546.995          0.12          0.07      12
   7  -307.23494    546.414        0.0207        -0.078       9

VASP's OSZICAR for S19, on the final 4×3×2 k-mesh:
       N       E                     dE             d eps       ncg     rms          rms(c)
DAV:   1    -0.307368465772E+03   -0.30737E+03   -0.57787E+00  7140   0.168E+01    0.427E+00
DAV:   2    -0.307249200401E+03    0.11927E+00   -0.72098E-01  7545   0.580E+00    0.312E+00
DAV:   3    -0.307239774276E+03    0.94261E-02   -0.90666E-02  7545   0.147E+00    0.151E+00
DAV:   4    -0.307237900425E+03    0.18739E-02   -0.17285E-02  7830   0.990E-01    0.529E-01
DAV:   5    -0.307235703432E+03    0.21970E-02   -0.40703E-03  8010   0.505E-01    0.157E-01
DAV:   6    -0.307235615628E+03    0.87804E-04   -0.21003E-03  7755   0.252E-01    0.118E-01
DAV:   7    -0.307235429895E+03    0.18573E-03   -0.29399E-04  8325   0.180E-01    0.297E-02
DAV:   8    -0.307235424295E+03    0.55996E-05   -0.27489E-04  7605   0.929E-02    0.289E-02
DAV:   9    -0.307235414101E+03    0.10194E-04   -0.22718E-05  4275   0.483E-02
   1 F= -.30723541E+03 E0= -.30723541E+03  d E =-.907799E-12

S21, as DFT relaxed it:
P1; a 6.204, b 7.608, c 11.801, α 101.5, β 92.3, γ 99.4
Y 0.407 0.986 0.891
Y 0.800 0.321 0.799
Si 0.295 0.472 0.932
Si 0.918 0.830 0.766
Si 0.418 0.420 0.537
Se 0.869 0.002 0.505
Se 0.972 0.300 0.159
Se 0.336 0.845 0.199
F 0.663 0.827 0.813
F 0.407 0.998 0.080
F 0.819 0.770 0.628
F 0.367 0.049 0.294
F 0.866 0.807 0.401
F 0.369 0.540 0.073
F 0.987 0.062 0.159
F 0.556 0.472 0.897
F 0.854 0.122 0.399
F 0.594 0.952 0.512
F 0.536 0.455 0.662
F 0.321 0.689 0.915
F 0.936 0.054 0.757
F 0.589 0.432 0.445
F 0.280 0.222 0.513
F 0.138 0.351 0.286
F 0.271 0.250 0.948
F 0.941 0.536 0.191
F 0.027 0.471 0.961
F 0.194 0.391 0.792
F 0.837 0.245 0.608
F 0.726 0.260 0.216
F 0.262 0.560 0.535
F 0.904 0.611 0.776
F 0.499 0.128 0.751
F 0.716 0.179 0.947
F 0.323 0.737 0.315
F 0.607 0.838 0.198
F 0.180 0.839 0.728
F 0.027 0.903 0.905
Y has 8 F at 2.16–2.42 Å; Si has 4 or 6 F at 1.55–1.72 Å; Se has 3 or 4 F at 1.69–2.02 Å.

The relaxation of S21 on the coarser k-mesh, printed by the script:
step   energy/eV  volume/Å³  force/(eV/Å)  pressure/GPa  cycles
   1  -306.97553    549.652        1.2128         1.983      11
   2  -306.98841    538.721        1.2466         2.444      13
   3   -307.1079    538.086        0.2222        -0.002      14
   4  -307.11022    537.263        0.2081        -0.247      10
   5  -307.12288    536.998        0.0398         0.027      11

VASP's OSZICAR for S21, on the final 4×3×2 k-mesh:
       N       E                     dE             d eps       ncg     rms          rms(c)
DAV:   1    -0.307256908858E+03   -0.30726E+03   -0.56579E+00  7140   0.168E+01    0.429E+00
DAV:   2    -0.307135957865E+03    0.12095E+00   -0.69362E-01  7530   0.564E+00    0.310E+00
DAV:   3    -0.307127251159E+03    0.87067E-02   -0.88966E-02  7560   0.143E+00    0.153E+00
DAV:   4    -0.307125449971E+03    0.18012E-02   -0.16804E-02  7770   0.971E-01    0.517E-01
DAV:   5    -0.307123234342E+03    0.22156E-02   -0.36364E-03  7980   0.500E-01    0.146E-01
DAV:   6    -0.307123075127E+03    0.15922E-03   -0.17791E-03  7575   0.233E-01    0.110E-01
DAV:   7    -0.307122798129E+03    0.27700E-03   -0.30954E-04  8430   0.210E-01    0.339E-02
DAV:   8    -0.307122793203E+03    0.49259E-05   -0.36786E-04  7680   0.113E-01    0.318E-02
DAV:   9    -0.307122763949E+03    0.29254E-04   -0.27684E-05  5235   0.636E-02    0.211E-02
DAV:  10    -0.307122767764E+03   -0.38150E-05   -0.52359E-05  6135   0.512E-02
   1 F= -.30712277E+03 E0= -.30712277E+03  d E =-.147304E-23

S24, as DFT relaxed it:
P1; a 6.134, b 7.699, c 12.153, α 74.2, β 89.2, γ 80.5
Y 0.421 0.028 0.444
Y 0.018 0.442 0.338
Si 0.548 0.493 0.476
Si 0.891 0.975 0.313
Si 0.106 0.724 0.704
Se 0.010 0.816 0.064
Se 0.566 0.429 0.117
Se 0.521 0.129 0.737
F 0.839 0.527 0.160
F 0.618 0.010 0.275
F 0.357 0.358 0.056
F 0.616 0.524 0.337
F 0.181 0.796 0.578
F 0.276 0.526 0.437
F 0.870 0.992 0.952
F 0.823 0.461 0.505
F 0.245 0.188 0.710
F 0.074 0.684 0.971
F 0.960 0.019 0.176
F 0.957 0.577 0.710
F 0.495 0.964 0.633
F 0.911 0.750 0.322
F 0.313 0.644 0.786
F 0.504 0.932 0.840
F 0.532 0.632 0.014
F 0.125 0.191 0.482
F 0.752 0.324 0.042
F 0.502 0.247 0.839
F 0.159 0.940 0.353
F 0.568 0.263 0.487
F 0.527 0.719 0.464
F 0.867 0.205 0.300
F 0.316 0.274 0.297
F 0.811 0.945 0.449
F 0.214 0.621 0.182
F 0.239 0.915 0.036
F 0.489 0.449 0.614
F 0.968 0.892 0.737
Y has 8 or 9 F at 2.15–2.46 Å; Si has 4 or 6 F at 1.55–1.72 Å; Se has 3 or 4 F at 1.69–2.03 Å.

The relaxation of S24 on the coarser k-mesh, printed by the script:
step   energy/eV  volume/Å³  force/(eV/Å)  pressure/GPa  cycles
   1  -307.04961     555.84        1.2023         1.987      12
   2   -307.0557    544.785        1.2305          2.44      13
   3  -307.16583     546.87         0.331         0.218      11
   4  -307.18622    546.462        0.0995        -0.183      10
   5  -307.18625    545.161        0.1062        -0.153       9
   6  -307.18712    542.442        0.1143         0.143      11
   7  -307.19201    542.473        0.1635         0.054       9
   8   -307.1962    543.358        0.0666        -0.062       9
   9  -307.19573    543.988        0.1288        -0.075      10
  10  -307.20009    545.171        0.0918        -0.123       9
  11  -307.19945    543.209         0.096        -0.044       9
  12  -307.19933    541.441        0.0494         0.064      10
  13  -307.20143    543.284        0.0424         0.028      10
  14  -307.20238    544.609        0.0229         -0.03      11

VASP's OSZICAR for S24, on the final 4×3×2 k-mesh:
       N       E                     dE             d eps       ncg     rms          rms(c)
DAV:   1    -0.307337747421E+03   -0.30734E+03   -0.57313E+00  7140   0.170E+01    0.426E+00
DAV:   2    -0.307217114044E+03    0.12063E+00   -0.75477E-01  7530   0.603E+00    0.314E+00
DAV:   3    -0.307207212788E+03    0.99013E-02   -0.92102E-02  7485   0.150E+00    0.154E+00
DAV:   4    -0.307204864636E+03    0.23482E-02   -0.17665E-02  7785   0.102E+00    0.538E-01
DAV:   5    -0.307202357690E+03    0.25069E-02   -0.42144E-03  7980   0.536E-01    0.161E-01
DAV:   6    -0.307202204728E+03    0.15296E-03   -0.23448E-03  7770   0.267E-01    0.123E-01
DAV:   7    -0.307201929301E+03    0.27543E-03   -0.34352E-04  8115   0.201E-01    0.311E-02
DAV:   8    -0.307201929844E+03   -0.54327E-06   -0.35305E-04  7650   0.105E-01    0.327E-02
DAV:   9    -0.307201914841E+03    0.15003E-04   -0.31309E-05  4950   0.550E-02    0.194E-02
DAV:  10    -0.307201923984E+03   -0.91431E-05   -0.35771E-05  4905   0.523E-02
   1 F= -.30720192E+03 E0= -.30720192E+03  d E =-.258235E-18

S30, as DFT relaxed it:
P1; a 6.215, b 7.648, c 11.643, α 82.5, β 88.6, γ 78.9
Y 0.642 0.860 0.441
Y 0.063 0.514 0.354
Si 0.540 0.376 0.487
Si 0.169 0.999 0.316
Si 0.777 0.298 0.055
Se 0.129 0.774 0.052
Se 0.655 0.808 0.799
Se 0.993 0.327 0.702
F 0.847 0.537 0.773
F 0.199 0.772 0.312
F 0.182 0.944 0.946
F 0.447 0.434 0.349
F 0.124 0.118 0.666
F 0.804 0.368 0.443
F 0.007 0.321 0.007
F 0.268 0.389 0.523
F 0.750 0.782 0.945
F 0.597 0.437 0.982
F 0.437 0.988 0.279
F 0.390 0.742 0.100
F 0.590 0.858 0.634
F 0.258 0.951 0.455
F 0.872 0.215 0.813
F 0.540 0.027 0.808
F 0.115 0.551 0.162
F 0.940 0.671 0.499
F 0.186 0.628 0.953
F 0.900 0.859 0.756
F 0.141 0.222 0.321
F 0.513 0.600 0.498
F 0.564 0.156 0.472
F 0.095 0.033 0.178
F 0.764 0.701 0.300
F 0.907 0.007 0.361
F 0.755 0.340 0.184
F 0.732 0.106 0.047
F 0.617 0.324 0.624
F 0.217 0.343 0.778
Y has 8 F at 2.16–2.36 Å; Si has 4 or 6 F at 1.56–1.72 Å; Se has 4 F at 1.69–2.01 Å.

The relaxation of S30 on the coarser k-mesh, printed by the script:
step   energy/eV  volume/Å³  force/(eV/Å)  pressure/GPa  cycles
   1  -306.99435    548.542        1.1685         1.985      12
   2  -307.00203    537.637        1.1654         2.459      14
   3   -307.1271    539.032        0.1944         0.078      11
   4  -307.11836    538.952        0.2369        -0.404      10
   5  -307.14053    537.846        0.0739         0.038      11
   6  -307.12997    538.818         0.188        -0.179      11
   7  -307.14474    538.374        0.0401        -0.026      11

VASP's OSZICAR for S30, on the final 4×3×2 k-mesh:
       N       E                     dE             d eps       ncg     rms          rms(c)
DAV:   1    -0.307265023263E+03   -0.30727E+03   -0.56492E+00  7140   0.170E+01    0.422E+00
DAV:   2    -0.307157773749E+03    0.10725E+00   -0.73966E-01  7485   0.578E+00    0.312E+00
DAV:   3    -0.307147760279E+03    0.10013E-01   -0.82639E-02  7545   0.145E+00    0.153E+00
DAV:   4    -0.307145236212E+03    0.25241E-02   -0.14471E-02  7830   0.939E-01    0.519E-01
DAV:   5    -0.307142924144E+03    0.23121E-02   -0.34598E-03  8010   0.497E-01    0.147E-01
DAV:   6    -0.307142668120E+03    0.25602E-03   -0.21532E-03  7665   0.263E-01    0.114E-01
DAV:   7    -0.307142298003E+03    0.37012E-03   -0.35202E-04  8895   0.234E-01    0.357E-02
DAV:   8    -0.307142277750E+03    0.20252E-04   -0.45370E-04  7590   0.121E-01    0.373E-02
DAV:   9    -0.307142228805E+03    0.48945E-04   -0.40939E-05  5895   0.800E-02    0.236E-02
DAV:  10    -0.307142226273E+03    0.25320E-05   -0.68159E-05  6855   0.571E-02
   1 F= -.30714223E+03 E0= -.30714223E+03  d E =-.799554E-42

S124, as DFT relaxed it:
P1; a 7.515, b 7.534, c 10.797, α 88.9, β 78.7, γ 78.9
Y 0.969 0.148 0.407
Y 0.344 0.764 0.391
Si 0.850 0.676 0.435
Si 0.462 0.241 0.363
Si 0.109 0.322 0.052
Se 0.601 0.396 0.697
Se 0.701 0.910 0.124
Se 0.048 0.778 0.697
F 0.822 0.718 0.046
F 0.871 0.451 0.405
F 0.060 0.585 0.783
F 0.146 0.978 0.523
F 0.201 0.488 0.064
F 0.702 0.199 0.331
F 0.867 0.719 0.282
F 0.461 0.273 0.514
F 0.517 0.759 0.196
F 0.832 0.631 0.590
F 0.750 0.400 0.796
F 0.573 0.968 0.013
F 0.225 0.273 0.391
F 0.830 0.900 0.468
F 0.428 0.526 0.808
F 0.527 0.208 0.755
F 0.815 0.219 0.601
F 0.470 0.205 0.210
F 0.178 0.876 0.776
F 0.157 0.941 0.286
F 0.942 0.374 0.984
F 0.849 0.881 0.801
F 0.871 0.028 0.046
F 0.251 0.161 0.980
F 0.451 0.466 0.337
F 0.295 0.655 0.591
F 0.618 0.698 0.455
F 0.083 0.646 0.420
F 0.032 0.262 0.190
F 0.473 0.014 0.386
Y has 8 F at 2.16–2.47 Å; Si has 4 or 6 F at 1.55–1.74 Å; Se has 3 or 4 F at 1.69–2.01 Å.

The relaxation of S124 on the coarser k-mesh, printed by the script:
step   energy/eV  volume/Å³  force/(eV/Å)  pressure/GPa  cycles
   1  -306.78657    599.759        1.2258         1.852      13
   2  -306.79068    588.544        1.2466          2.25      14
   3   -306.8926     590.76        0.3663         0.231      14
   4  -306.89462    590.868        0.3124        -0.358      11
   5  -306.90461    590.898        0.2593        -0.235      11
   6  -306.91436    588.977        0.2281         0.235      14
   7  -306.92172    588.842        0.1407         0.019      11
   8  -306.92131     588.35        0.1321        -0.146      12
   9  -306.92564    588.286        0.0196        -0.017      11

VASP's OSZICAR for S124, on the final 3×3×2 k-mesh:
       N       E                     dE             d eps       ncg     rms          rms(c)
DAV:   1    -0.307068261361E+03   -0.30707E+03   -0.58569E+00  5100   0.162E+01    0.439E+00
DAV:   2    -0.306933934962E+03    0.13433E+00   -0.64197E-01  5340   0.524E+00    0.305E+00
DAV:   3    -0.306927519466E+03    0.64155E-02   -0.92566E-02  5265   0.139E+00    0.148E+00
DAV:   4    -0.306926812784E+03    0.70668E-03   -0.17572E-02  5475   0.975E-01    0.474E-01
DAV:   5    -0.306925382015E+03    0.14308E-02   -0.34394E-03  5535   0.397E-01    0.146E-01
DAV:   6    -0.306925324453E+03    0.57562E-04   -0.10754E-03  5385   0.172E-01    0.880E-02
DAV:   7    -0.306925234236E+03    0.90217E-04   -0.17881E-04  6015   0.120E-01    0.236E-02
DAV:   8    -0.306925225166E+03    0.90701E-05   -0.11582E-04  5310   0.633E-02    0.168E-02
DAV:   9    -0.306925221872E+03    0.32943E-05   -0.10318E-05  2880   0.386E-02
   1 F= -.30692522E+03 E0= -.30692522E+03  d E =-.171507E-48

S143, as DFT relaxed it:
P1; a 7.466, b 7.569, c 11.092, α 107.5, β 101.4, γ 100.8
Y 0.019 0.097 0.579
Y 0.662 0.724 0.602
Si 0.120 0.605 0.548
Si 0.558 0.215 0.629
Si 0.095 0.483 0.929
Se 0.323 0.299 0.296
Se 0.479 0.022 0.874
Se 0.873 0.725 0.263
F 0.402 0.881 0.956
F 0.114 0.353 0.793
F 0.735 0.506 0.147
F 0.030 0.002 0.372
F 0.299 0.592 0.019
F 0.339 0.195 0.661
F 0.216 0.696 0.708
F 0.453 0.156 0.471
F 0.685 0.133 0.992
F 0.029 0.515 0.384
F 0.317 0.454 0.213
F 0.372 0.196 0.953
F 0.775 0.231 0.598
F 0.132 0.831 0.543
F 0.463 0.176 0.222
F 0.127 0.137 0.173
F 0.107 0.377 0.546
F 0.656 0.266 0.788
F 0.737 0.838 0.187
F 0.760 0.854 0.462
F 0.995 0.349 0.991
F 0.038 0.730 0.176
F 0.614 0.827 0.803
F 0.981 0.625 0.900
F 0.585 0.452 0.654
F 0.568 0.485 0.400
F 0.340 0.620 0.523
F 0.901 0.587 0.572
F 0.918 0.966 0.710
F 0.532 0.977 0.607
Y has 8 F at 2.16–2.44 Å; Si has 4 or 6 F at 1.55–1.73 Å; Se has 3 or 4 F at 1.68–2.00 Å.

The relaxation of S143 on the coarser k-mesh, printed by the script:
step   energy/eV  volume/Å³  force/(eV/Å)  pressure/GPa  cycles
   1  -306.79958    582.978        1.2403         1.897      13
   2  -306.80113    572.163        1.2667          2.32      13
   3  -306.91886    571.959        0.3952         0.546      12
   4  -306.93395    572.609         0.235        -0.216      10
   5  -306.94308     571.31        0.1083         -0.08      10
   6  -306.94513    567.626        0.1245          0.09      10
   7  -306.94984    568.063          0.05        -0.004      11
   8  -306.94684    568.123        0.1265        -0.132      10
   9  -306.95288    567.156        0.0706        -0.062      11
  10  -306.95299    565.142        0.0865        -0.052      10
  11  -306.95473    565.365         0.053        -0.051      11
  12  -306.95512    565.026        0.0324        -0.029      11

VASP's OSZICAR for S143, on the final 4×4×3 k-mesh:
       N       E                     dE             d eps       ncg     rms          rms(c)
DAV:   1    -0.307097730571E+03   -0.30710E+03   -0.58195E+00 13260   0.162E+01    0.438E+00
DAV:   2    -0.306963947724E+03    0.13378E+00   -0.62408E-01 13965   0.513E+00    0.304E+00
DAV:   3    -0.306957513404E+03    0.64343E-02   -0.91859E-02 13680   0.138E+00    0.148E+00
DAV:   4    -0.306956736935E+03    0.77647E-03   -0.17457E-02 14355   0.980E-01    0.469E-01
DAV:   5    -0.306955337315E+03    0.13996E-02   -0.33914E-03 14685   0.390E-01    0.144E-01
DAV:   6    -0.306955310481E+03    0.26834E-04   -0.10438E-03 14175   0.168E-01    0.887E-02
DAV:   7    -0.306955238003E+03    0.72478E-04   -0.17297E-04 16035   0.116E-01    0.237E-02
DAV:   8    -0.306955229592E+03    0.84111E-05   -0.10605E-04 13965   0.619E-02
   1 F= -.30695523E+03 E0= -.30695523E+03  d E =-.490025E-43

S130, as DFT relaxed it:
P1; a 6.134, b 7.609, c 11.375, α 81.4, β 84.6, γ 81.7
Y 0.939 0.911 0.470
Y 0.569 0.303 0.367
Si 0.077 0.385 0.502
Si 0.437 0.834 0.325
Si 0.973 0.538 0.097
Se 0.439 0.642 0.696
Se 0.515 0.149 0.062
Se 0.000 0.079 0.771
F 0.549 0.327 0.955
F 0.144 0.671 0.095
F 0.018 0.219 0.876
F 0.030 0.885 0.665
F 0.097 0.348 0.079
F 0.168 0.855 0.296
F 0.178 0.386 0.358
F 0.340 0.837 0.470
F 0.786 0.090 0.085
F 0.002 0.367 0.647
F 0.598 0.441 0.721
F 0.547 0.015 0.947
F 0.701 0.814 0.363
F 0.094 0.158 0.512
F 0.520 0.738 0.808
F 0.237 0.553 0.801
F 0.060 0.610 0.492
F 0.519 0.849 0.181
F 0.029 0.900 0.880
F 0.646 0.088 0.519
F 0.809 0.603 0.998
F 0.274 0.074 0.734
F 0.535 0.332 0.168
F 0.840 0.519 0.223
F 0.461 0.609 0.339
F 0.692 0.724 0.609
F 0.347 0.369 0.535
F 0.813 0.411 0.465
F 0.869 0.135 0.322
F 0.422 0.064 0.314
Y has 8 or 9 F at 2.15–2.51 Å; Si has 4 or 6 F at 1.55–1.72 Å; Se has 4 F at 1.69–2.01 Å.

The relaxation of S130 on the coarser k-mesh, printed by the script:
step   energy/eV  volume/Å³  force/(eV/Å)  pressure/GPa  cycles
   1  -306.91268    540.028        1.1908         2.015      11
   2  -306.92187     529.29        1.2064         2.459      12
   3  -307.04945    529.653        0.1873         0.099      10
   4  -307.04931    528.252        0.1956        -0.142      11
   5  -307.06252    527.754        0.1377        -0.059      11
   6  -307.06132    524.914        0.2128         -0.13       9
   7   -307.0747    523.826        0.1798        -0.099      10
   8  -307.08338     519.49         0.352         0.009      11
   9  -307.09315    520.839        0.2032        -0.041      11
  10  -307.09111    522.257        0.1323        -0.076      10
  11  -307.09632    519.772        0.1262        -0.063       9
  12  -307.08347    521.453        0.4849        -0.023      11
  13  -307.09909    519.337        0.1074        -0.029       9
  14  -307.10136    518.256        0.0526        -0.012      11
  15  -307.10314    517.971        0.0462        -0.016       9
  16  -307.10282    517.201        0.1106         0.015      10
  17  -307.10389    517.915        0.0414        -0.008      11
  18  -307.10424    517.951        0.0245         0.004      12

VASP's OSZICAR for S130, on the final 4×3×2 k-mesh:
       N       E                     dE             d eps       ncg     rms          rms(c)
DAV:   1    -0.307237434152E+03   -0.30724E+03   -0.56181E+00  7140   0.172E+01    0.424E+00
DAV:   2    -0.307123441280E+03    0.11399E+00   -0.80692E-01  7785   0.651E+00    0.319E+00
DAV:   3    -0.307111349891E+03    0.12091E-01   -0.85629E-02  7380   0.151E+00    0.157E+00
DAV:   4    -0.307107601683E+03    0.37482E-02   -0.16774E-02  7770   0.998E-01    0.531E-01
DAV:   5    -0.307104683542E+03    0.29181E-02   -0.38146E-03  8070   0.563E-01    0.172E-01
DAV:   6    -0.307104348899E+03    0.33464E-03   -0.27324E-03  7950   0.298E-01    0.122E-01
DAV:   7    -0.307103966101E+03    0.38280E-03   -0.54242E-04  8085   0.236E-01    0.443E-02
DAV:   8    -0.307103978309E+03   -0.12208E-04   -0.52847E-04  7695   0.131E-01    0.395E-02
DAV:   9    -0.307103952926E+03    0.25383E-04   -0.27182E-05  5025   0.630E-02    0.260E-02
DAV:  10    -0.307103953877E+03   -0.95088E-06   -0.65791E-05  6330   0.530E-02
   1 F= -.30710395E+03 E0= -.30710395E+03  d E =-.690221E-27

S157, as DFT relaxed it:
P1; a 6.417, b 7.631, c 11.189, α 102.6, β 100.2, γ 101.1
Y 0.658 0.049 0.530
Y 0.095 0.459 0.636
Si 0.516 0.513 0.504
Si 0.230 0.997 0.671
Si 0.873 0.825 0.911
Se 0.169 0.379 0.960
Se 0.498 0.154 0.189
Se 0.988 0.742 0.325
F 0.951 0.472 0.969
F 0.252 0.226 0.682
F 0.113 0.283 0.085
F 0.484 0.552 0.655
F 0.762 0.845 0.372
F 0.793 0.556 0.550
F 0.082 0.877 0.021
F 0.238 0.470 0.461
F 0.768 0.243 0.247
F 0.679 0.712 0.950
F 0.504 0.033 0.702
F 0.197 0.670 0.259
F 0.251 0.968 0.515
F 0.526 0.248 0.057
F 0.802 0.617 0.190
F 0.527 0.951 0.102
F 0.228 0.533 0.846
F 0.920 0.221 0.481
F 0.359 0.553 0.066
F 0.501 0.035 0.321
F 0.202 0.766 0.650
F 0.498 0.288 0.506
F 0.534 0.739 0.514
F 0.220 0.026 0.819
F 0.845 0.287 0.697
F 0.954 0.957 0.622
F 0.913 0.700 0.791
F 0.818 0.006 0.886
F 0.531 0.464 0.354
F 0.050 0.936 0.274
Y has 8 or 9 F at 2.15–2.53 Å; Si has 4 or 6 F at 1.56–1.75 Å; Se has 4 F at 1.68–1.95 Å.

The relaxation of S157 on the coarser k-mesh, printed by the script:
step   energy/eV  volume/Å³  force/(eV/Å)  pressure/GPa  cycles
   1  -306.89989    528.718        1.1376         2.074      12
   2    -306.905    518.202        1.1724         2.573      12
   3  -307.03337    518.567        0.1729         0.118      13
   4  -307.02266    516.499        0.2284        -0.259      10
   5   -307.0479    516.606        0.0933        -0.093      10
   6  -307.05078    513.018        0.1323        -0.104      10
   7  -307.05662    513.277         0.119        -0.116       9
   8  -307.05987    512.258        0.0722             0      10
   9  -307.06289    511.869        0.1066        -0.017      10
  10  -307.06407    511.453        0.1022        -0.045      10
  11  -307.06522    511.813        0.0435        -0.024      11
  12  -307.06513    511.265        0.0506         0.003      10
  13  -307.06562    510.833        0.0189         0.004      10

VASP's OSZICAR for S157, on the final 4×3×2 k-mesh:
       N       E                     dE             d eps       ncg     rms          rms(c)
DAV:   1    -0.307195633698E+03   -0.30720E+03   -0.56249E+00  7140   0.171E+01    0.419E+00
DAV:   2    -0.307084933723E+03    0.11070E+00   -0.79569E-01  7770   0.621E+00    0.319E+00
DAV:   3    -0.307072318095E+03    0.12616E-01   -0.82256E-02  7350   0.148E+00    0.155E+00
DAV:   4    -0.307068564680E+03    0.37534E-02   -0.15769E-02  7920   0.961E-01    0.517E-01
DAV:   5    -0.307065783592E+03    0.27811E-02   -0.36619E-03  8010   0.521E-01    0.173E-01
DAV:   6    -0.307065430847E+03    0.35275E-03   -0.25475E-03  7995   0.290E-01    0.116E-01
DAV:   7    -0.307065062875E+03    0.36797E-03   -0.43298E-04  8160   0.227E-01    0.419E-02
DAV:   8    -0.307065064970E+03   -0.20946E-05   -0.50735E-04  7590   0.126E-01    0.385E-02
DAV:   9    -0.307065035579E+03    0.29391E-04   -0.35308E-05  5445   0.672E-02    0.247E-02
DAV:  10    -0.307065036711E+03   -0.11317E-05   -0.51235E-05  5970   0.498E-02
   1 F= -.30706504E+03 E0= -.30706504E+03  d E =-.419885E-13
